# Phonons of AgAu in DFT: TlAgAs3AuO9

Calculated with VASP (r²SCAN+rVV10) and phonopy.

## The displacements

| Run | Atom | Displacement (Å) | Energy above the undisplaced cell (meV) | Restoring force over displacement (eV/Å²) | Electronic steps |
| --- | --- | --- | --- | --- | --- |
| 1 | Ag 1 | 0.0058 −0.0173 −0.0081 | 1.14 | 5.749 | 10 |
| 2 | Ag 1 | −0.0173 −0.0058 0.0081 | 1.12 | 5.675 | 9 |
| 3 | Ag 1 | −0.0111 −0.0056 −0.0157 | 1.17 | 5.967 | 9 |
| 4 | Au 27 | 0.0058 −0.0173 −0.0081 | 1.25 | 6.338 | 10 |
| 5 | Au 27 | −0.0173 −0.0058 0.0081 | 1.26 | 6.355 | 10 |
| 6 | Au 27 | −0.0111 −0.0056 −0.0157 | 1.24 | 6.282 | 10 |
| 7 | Ag 1 | −0.0058 0.0173 0.0081 | 1.15 | 5.746 | 9 |
| 8 | Ag 1 | 0.0173 0.0058 −0.0081 | 1.12 | 5.684 | 9 |
| 9 | Ag 1 | 0.0111 0.0056 0.0157 | 1.18 | 5.961 | 9 |
| 10 | Au 27 | −0.0058 0.0173 0.0081 | 1.25 | 6.341 | 10 |
| 11 | Au 27 | 0.0173 0.0058 −0.0081 | 1.26 | 6.366 | 10 |
| 12 | Au 27 | 0.0111 0.0056 0.0157 | 1.25 | 6.268 | 9 |

## The run that the report quotes

```
DAV:   4    -0.177729189975E+04    0.32252E-01   -0.19972E-01 25496   0.264E+00    0.418E-01
DAV:   5    -0.177729306047E+04   -0.11607E-02   -0.16068E-02 25856   0.824E-01    0.158E-01
DAV:   6    -0.177729343999E+04   -0.37951E-03   -0.15462E-03 29424   0.166E-01    0.735E-02
DAV:   7    -0.177729357595E+04   -0.13596E-03   -0.17955E-04 28544   0.636E-02    0.982E-03
DAV:   8    -0.177729358507E+04   -0.91225E-05   -0.10740E-05 17256   0.195E-02    0.637E-03
DAV:   9    -0.177729358351E+04    0.15605E-05   -0.21282E-06  9016   0.941E-03    0.244E-03
DAV:  10    -0.177729358329E+04    0.22276E-06   -0.10224E-06  8960   0.612E-03
   1 F= -.17772936E+04 E0= -.17772605E+04  d E =-.661991E-01
```

```
  FREE ENERGIE OF THE ION-ELECTRON SYSTEM (eV)
  ---------------------------------------------------
  free  energy   TOTEN  =     -1777.29358329 eV

  energy  without entropy=    -1777.22738417  energy(sigma->0) =    -1777.26048373
 POSITION                                       TOTAL-FORCE (eV/Angst)
 -----------------------------------------------------------------------------------
    -10.14229    -13.04009     -6.10764         0.013309      0.015295     -0.023594
    -10.14229     -4.34670     -2.03588        -0.003712     -0.002926      0.002517
     -7.24449     -4.34670     -2.03588         0.000426      0.000832     -0.000120
     -4.34670     -4.34670     -2.03588         0.001149     -0.000949     -0.000458
     -1.44890     -4.34670     -2.03588        -0.001416      0.000603     -0.000140
      1.44890     -4.34670     -2.03588         0.000229     -0.000355     -0.000189
    -10.14229    -10.14229     -6.10764         0.008973     -0.012766     -0.015158
     -7.24449    -10.14229     -6.10764         0.002368      0.007140      0.011458
     -4.34670    -10.14229     -6.10764         0.000346     -0.000765      0.000413
     -1.44890    -10.14229     -6.10764         0.000655      0.000476     -0.000525
     -1.44890     -1.44890     -2.03588        -0.000132      0.000434      0.000526
     -7.24449     -4.34670      2.03588        -0.000208     -0.001097      0.000871
    -10.14229     -7.24449     -6.10764         0.000326      0.001210     -0.001023
     -7.24449     -7.24449     -6.10764        -0.000132     -0.000345     -0.000239
     -4.34670     -7.24449     -6.10764        -0.000122     -0.000265      0.000823
     -1.44890     -7.24449     -6.10764         0.000449      0.001047     -0.000170
     -7.24449    -10.14229     -2.03588         0.000986     -0.001174     -0.000186
     -4.34670    -10.14229     -2.03588         0.001450      0.006088      0.010997
     -4.34670     -1.44890      2.03588         0.007542     -0.013490     -0.015792
     -7.24449     -4.34670     -6.10764         0.002104     -0.000272     -0.000430
     -4.34670     -4.34670     -6.10764        -0.000208      0.001608      0.000135
    -10.14229     -7.24449     -2.03588         0.000019     -0.000710      0.000136
     -7.24449     -7.24449     -2.03588         0.000572      0.000196     -0.000522
     -4.34670     -7.24449     -2.03588        -0.003270     -0.002005      0.002357
     -1.44890     -7.24449     -2.03588         0.014399      0.016220     -0.024693
     -4.34670    -10.14229    -10.17940         0.001162      0.001752     -0.001372
     -8.67605    -11.58541     -8.15165        -0.111151     -0.036882      0.050004
     -5.79559    -11.59119     -8.14352         0.035608     -0.000552      0.002026
     -5.79559     -2.89780     -4.07176        -0.002889     -0.000757      0.000211
     -2.89780     -2.89780     -4.07176        -0.000624      0.000990     -0.000765
     -8.69339     -5.79559      0.00000         0.000026     -0.000524     -0.000714
     -5.79559     -5.79559      0.00000         0.000245     -0.001847      0.000381
     -2.89780     -5.79559      0.00000        -0.002033      0.011425      0.001312
     -5.79559     -8.69339     -8.14352         0.003706      0.003107     -0.000296
     -2.89780     -8.69339     -8.14352         0.000574      0.000023     -0.000089
     -8.69339    -11.59119     -4.07176        -0.000661     -0.000770     -0.000793
     -5.79559    -11.59119     -4.07176        -0.000035      0.000097      0.000482
     -5.79559     -2.89780     -0.00000         0.000172     -0.000315     -0.000270
     -2.89780     -2.89780     -0.00000        -0.000318     -0.000232      0.000939
     -5.79559     -5.79559     -8.14352        -0.000614     -0.000052     -0.001014
    -11.59119     -8.69339     -4.07176        -0.000295      0.000016      0.001193
     -8.69339     -8.69339     -4.07176        -0.000520     -0.000504     -0.000168
     -5.79559     -8.69339     -4.07176        -0.000238      0.000484     -0.000231
     -2.89780     -8.69339     -4.07176        -0.000358     -0.000598     -0.002060
     -0.00000     -8.69339     -4.07176        -0.000002      0.000040     -0.000967
      0.00000     -0.00000      0.00000         0.003031      0.003509     -0.000037
    -11.59119     -5.79559     -4.07176        -0.001056      0.010678      0.001535
     -8.69339     -5.79559     -4.07176         0.000283     -0.001833      0.001101
     -5.79559     -5.79559     -4.07176         0.000311     -0.000585      0.000275
     -2.89780     -5.79559     -4.07176        -0.000258      0.000777     -0.000075
     -0.00000     -5.79559     -4.07176        -0.002755     -0.000779      0.000328
     -5.79559     -8.69339     -0.00000         0.032588     -0.000698      0.002069
 -----------------------------------------------------------------------------------
    total drift:                               -0.000090      0.000020      0.000282
```

## Frequencies at the wave vectors that the supercell holds, in THz

(0.192, 0.154, −0.269): 1.27 1.76 2.42 3.27 3.54 4.48

(−0.154, 0.077, −0.385): 1.38 1.75 2.26 2.76 3.52 4.41

(0.038, 0.231, 0.346): 1.40 1.67 2.41 2.66 3.86 4.55

(−0.115, 0.308, −0.038): 1.54 1.94 2.68 3.30 4.05 4.19

(0.346, 0.077, 0.115): 1.60 2.01 2.61 3.29 4.03 4.42

(0.308, −0.154, −0.231): 1.76 1.90 2.50 3.31 4.07 4.45

(0.500, −0.000, −0.500): 1.97 1.98 2.00 2.30 4.93 5.04

(0.077, 0.462, −0.308): 1.98 2.14 2.28 2.59 4.67 4.87

(−0.231, −0.385, −0.077): 2.18 2.39 2.71 3.70 4.08 4.50

(−0.269, 0.385, −0.423): 2.21 2.37 2.79 3.62 4.38 4.51

(−0.385, −0.308, −0.462): 2.26 2.48 2.98 3.82 4.29 4.44

(−0.462, 0.231, −0.154): 2.30 2.51 2.62 3.47 4.27 4.66

(−0.423, 0.462, 0.192): 2.57 2.89 2.91 3.52 4.66 4.70

Further known sources of error: the form of the fit or interpolation.
